# Second-harmonic generation for S1: Dy3V3Pb2F32

Its self-consistent runs, the preliminary ones and those for corrections included. Energies and band edges depend on the cutoff and k-points, and different programs and functionals share no zero. A gap that is reported also takes in k-points off these meshes
| Program | Functional | Cutoff (eV) | Cell | Å³/atom | k-points | Energy (eV) | Band edges on its mesh (eV) | Pressure (GPa) | Largest force (eV/Å) |
| --- | --- | --- | --- | --- | --- | --- | --- | --- | --- |
| Our DFT code | pbesol (4f in the core) | 500 | Pb2Dy3V3F32 | 13.131 | 4 | −81454.85849 | 2.1600 4.9016 |  |  |
| Our DFT code | pbe (4f in the core) | 500 | Pb2Dy3V3F32 | 13.131 | 13 | −82416.20052 | 2.2478 4.9793 | 5.754 | 0.4832 |
| Our DFT code | pbe (4f in the core) | 500 | Pb2Dy3V3F32 | 13.131 | 50 | −82416.20055 | 2.2512 4.9790 | 5.754 | 0.4832 |
| Our DFT code | pbe (4f in the core) | 500 | Pb2Dy3V3F32 | 13.131 | 13 | −82416.20052 | 2.2478 4.9793 |  |  |
| Our DFT code | hse06 (4f in the core) | 500 | Pb2Dy3V3F32 | 13.131 | 7 | −70245.19523 | 0.6852 5.2086 |  |  |
| Our DFT code | pbe (4f in the core) | 500 | Pb2Dy3V3F32 | 13.131 | 16 | −82416.20059 | 2.2498 4.9793 |  |  |
| Our DFT code | pbe (4f in the core) | 500 | Pb2Dy3V3F32 | 13.131 | 18 | −82416.20056 | 2.2510 4.9790 |  |  |
| Our DFT code | pbesol (4f in the core) | 500 | Pb2Dy3V3F32 | 13.131 | 13 | −81454.85985 | 2.1595 4.9018 | 1.158 | 0.1725 |
| Our DFT code | pbesol (4f in the core) | 500 | Pb2Dy3V3F32 | 14.748 | 13 | −81455.12067 | 0.8580 3.6004 | −0.000 | 0.0029 |
| Our DFT code | pbesol (4f in the core) | 500 | Pb2Dy3V3F32 | 14.748 | 13 | −81455.12069 | 0.8580 3.6004 | −0.000 | 0.0029 |
| Our DFT code | pbesol (4f in the core) | 500 | Pb2Dy3V3F32 | 14.748 | 42 | −81455.12071 | 0.8580 3.5997 | −0.000 | 0.0029 |
| Our DFT code | pbesol (4f in the core) | 500 | Pb2Dy3V3F32 | 14.748 | 13 | −81455.12069 | 0.8580 3.6004 |  |  |
| Our DFT code | pbesol (4f in the core) | 500 | Pb2Dy3V3F32 | 14.748 | 16 | −81455.12071 | 0.8581 3.5993 |  |  |
